# Excerpts of the magnetic runs: Lu2Cr3I12F3 (part 2 of 4)

These runs are our DFT code's, and start from VASP's structure. Unless another functional is named they are based on r²SCAN, with a Hubbard U where the polymorph has one.

The nominal charges in Lu2Cr3I12F3 are Lu +3, Cr +3, I -1 and F -1.

Our DFT code, HSE06, polymorph S2, the lowest order, run in supercell 100/010/002
Crystal: 80 atoms, lattice volume = 2863.023 Å³
Magnetization: 0.0000 μB (634.0000 up, 634.0000 down)
Absolute magnetization: 49.5161 μB (∫|ρ↑−ρ↓|, with the PAW one-centre terms)
E sigma→0 (E₀):  -529002.787385 eV

Our DFT code, HSE06, polymorph S2, a rival (uuuuuu in 100/010/001), run in supercell 100/010/002
Crystal: 80 atoms, lattice volume = 2863.023 Å³
Magnetization: 36.0000 μB (652.0000 up, 616.0000 down)
Absolute magnetization: 49.5387 μB (∫|ρ↑−ρ↓|, with the PAW one-centre terms)
E sigma→0 (E₀):  -529002.788007 eV

That rival above the lowest order, polymorph S2. It is the closest among the orders that fit one supercell with the lowest, kept their moments before the hybrid and differ from it in the fitted pairs' alignments. The hybrid's difference is rounded to a hundredth of a meV
functional  meV a primitive cell
r²SCAN+U    1.799
HSE06       -0.310

Classical Monte Carlo on the fitted couplings, without anisotropy, polymorph S2. Those that aren't determined keep the damped fit's own values. The order parameter m is the root of the spins' share in their strongest wavevector, and the other columns are the largest cell's. χ is from the net moment's mean square with nothing subtracted, so in a cell with a net moment it grows with the cell
T (K)  m, 384 spins  m, 1296 spins  m, 3840 spins  C (k_B a spin)  χ (μB/T a spin)  net moment / saturation  wavevector
9.88   0.766         0.868          0.869          1.01            5.17             0.062                    0 0 0.5
12.2   0.803         0.859          0.852          1.09            5.98             0.073                    0 0 0.5
16.2   0.736         0.719          0.785          1.03            6.04             0.087                    0 0 0.5
20     0.612         0.784          0.790          1.18            2.35             0.059                    0 0 0.5
26.6   0.707         0.596          0.600          1.01            5.04             0.103                    0 0 0.5
35.3   0.630         0.492          0.525          1.06            7.22             0.144                    0 0 0.5
46.8   0.529         0.437          0.375          1.29            3.59             0.098                    0 0 0.375
57.9   0.463         0.340          0.240          1.17            3.2              0.122                    0 0 0.375
76.8   0.372         0.233          0.156          1.26            0.926            0.074                    0 0 0.25

Peaks in that Monte Carlo, polymorph S2
spins  peak of m's variance (K)  maximum of smoothed C (K)  its height (k_B a spin)
384    14.97                     66.7                       1.35
1296   22.11                     57.9                       1.26
3840   32.71                     62.1                       1.27
peak of m's variance for 8 sets of couplings drawn from the fit's errors, each cooled through half as many temperatures, 384 spins (K): 59.79, 6.97, 56.13, 15.25, 56.28, 16.67, 38.61, 60.6
their standard deviation (K): 22.61
m at the lowest temperature (2 K), from the smallest cell to the largest: 0.972, 0.967, 0.976
the largest cell's strongest wavevector at the 32 temperatures below the peak: 0 0 0.5 at 32
its highest m there: 0.976

The lowest order after its own relaxation in r²SCAN+U+D4, polymorph S2. A supercell has its own k-mesh, so this energy doesn't compare with the primitive cell's
state         atoms  volume (Å³ an atom)  space group  E (eV)         gap (eV)  moments (μB)
lowest order  80     35.788               P-1          -529676.75541  0.859     Cr |m| 3.58 to 3.60 I |m| 0.02 to 0.21



Our DFT code, the lowest of the runs with spin–orbit coupling, polymorph S2. Fully relativistic potentials give this energy a zero of its own.
  R²SCAN+U gives a shell that isn't half full too little orbital moment, in an f shell by several times, so its orbital and total
  moments here are unreliable
Magnetization: |M| = 0.0000 μB,  M = (-0.0000, -0.0000, -0.0000) μB
E sigma→0 (E₀):  -528881.466862 eV
--- Hubbard shell moments (per corrected site; Tr N in electrons; μ in μ_B) ---
  shell 0 (Cr): Tr N=4.6402  μ_S=(+1.1977, -3.5299, -0.9575)  μ_L=(+0.0156, -0.0408, -0.0112)  μ=(+1.2133, -3.5707, -0.9687)
  shell 1 (Cr): Tr N=4.6371  μ_S=(+1.1978, -3.5306, -0.9595)  μ_L=(+0.0109, -0.0315, -0.0096)  μ=(+1.2087, -3.5621, -0.9691)
  shell 2 (Cr): Tr N=4.6472  μ_S=(+1.1953, -3.5219, -0.9565)  μ_L=(+0.0128, -0.0349, -0.0108)  μ=(+1.2082, -3.5568, -0.9673)
  shell 3 (Cr): Tr N=4.6472  μ_S=(+1.1953, -3.5219, -0.9565)  μ_L=(+0.0128, -0.0349, -0.0108)  μ=(+1.2082, -3.5568, -0.9673)
  shell 4 (Cr): Tr N=4.6372  μ_S=(+1.1977, -3.5306, -0.9595)  μ_L=(+0.0109, -0.0315, -0.0096)  μ=(+1.2086, -3.5620, -0.9691)
  (the other shells' lines are left out)



Our DFT code, high-frequency dielectric tensor by linear response in HSE06, polymorph S2, and the hybrid's share of exact exchange
  4.153    0.102    0.371
  0.102    4.462   -0.149
  0.371   -0.149    3.867
3 / trace = 3 / 12.481 = 0.24
Our DFT code warned that the k-mesh looks too coarse for this response.

On the structure relaxed in r2SCAN+EpsX+D4, polymorph S2 (80 atoms, P-1, 34.908 Å³ an atom). The gaps are between the points of a coarse k-mesh, and so are upper limits
method and order                E (eV)         gap (eV)  net moment (μB)  moments (μB)
r2SCAN+EpsX+D4, lowest order    -529652.98233  2.812     0.0              Cr |m| 3.19 to 3.20 I |m| 0.00 to 0.10
r2SCAN+EpsX+D4, parallel spins  -529652.9834   2.773     36.0             Cr |m| 3.19 to 3.20 I |m| 0.01 to 0.10
HSE06+D4, lowest order          -529024.15141  2.012     0.0              Cr |m| 3.16 to 3.17

The lowest order's own cell after that relaxation, and its moments over 0.3 μB, polymorph S2
a =  10.5775   0.0242  -0.0517  (Å; length 10.578)
b =   4.2619  11.0511   0.0074  (Å; length 11.844)
c =  -4.3794   2.1557  23.9384  (Å; length 24.431)
element  fractional position   moment (μB)
Cr       0.4429 0.4357 0.1487  +3.19
Cr       0.4498 0.7720 0.1461  +3.20
Cr       0.7539 0.8326 0.2488  +3.19
Cr       0.7462 0.1680 0.2511  +3.19
Cr       0.0503 0.2286 0.3538  +3.20
Cr       0.0572 0.5649 0.3513  +3.19
Cr       0.9429 0.4357 0.6487  -3.19
Cr       0.9498 0.7720 0.6461  -3.20
Cr       0.2539 0.8326 0.7488  -3.19
Cr       0.2463 0.1680 0.7511  -3.19
Cr       0.5504 0.2286 0.8538  -3.20
Cr       0.5572 0.5649 0.8512  -3.19

Starting structure, polymorph S3, as r²SCAN+rVV10 relaxed it
atoms  volume (Å³ an atom)
40     35.125

Our DFT code, linear response in r²SCAN+U, polymorph S3, in a first state, with U in = Cr 4.0 eV, cell repeated 1×1×1
Crystal: 40 atoms, lattice volume = 1404.984 Å³
Cr (atom 6 and its equivalents): n₀ = 4.6649, χ₀ = -0.3407 eV⁻¹, χ = -0.1482 eV⁻¹, U = 3.810 eV
Cr (atom 7 and its equivalents): n₀ = 4.6613, χ₀ = -0.3419 eV⁻¹, χ = -0.1485 eV⁻¹, U = 3.811 eV
Cr (atom 8 and its equivalents): n₀ = 4.6765, χ₀ = -0.3385 eV⁻¹, χ = -0.1474 eV⁻¹, U = 3.828 eV

Our DFT code, linear response in r²SCAN+U, polymorph S3, in the lowest state of the search below, with U in = Cr 3.82 eV, cell repeated 1×1×1
Crystal: 40 atoms, lattice volume = 1404.984 Å³
Cr (atom 6 and its equivalents): n₀ = 4.6648, χ₀ = -0.3468 eV⁻¹, χ = -0.1497 eV⁻¹, U = 3.794 eV
Cr (atom 7 and its equivalents): n₀ = 4.6612, χ₀ = -0.3481 eV⁻¹, χ = -0.1497 eV⁻¹, U = 3.807 eV
Cr (atom 8 and its equivalents): n₀ = 4.6765, χ₀ = -0.3446 eV⁻¹, χ = -0.1490 eV⁻¹, U = 3.811 eV

U by element, polymorph S3. The U used comes from the state before the last search, as the mean over that element's sites, and the last column is how far it moves when recalculated in that search's lowest state
element  U used (eV)  from             change (eV)
Cr       3.82         linear response  -0.02

Occupation-matrix control in r²SCAN+U, polymorph S3, Cr with 3 electrons: 12 of 12 starts converged, and the lowest 11 end within 1 meV an ion of each other
above lowest (eV an ion)  gap (eV)  moments (μB)
0.0000                    1.03      Cr |m| 3.50 to 3.51 I |m| 0.02 to 0.19

Our DFT code, U-ramping in r²SCAN+U, polymorph S3 (some columns)
ramp step   1: up U = 0.0000 eV  F+E_penalty+E_count = -264845.49138806 eV  (n_scf = 23, accepted)
ramp step   2: up U = 0.2500 eV  F+E_penalty+E_count = -264844.65507162 eV  (n_scf = 12, accepted)
ramp step   3: up U = 0.5000 eV  F+E_penalty+E_count = -264843.82807520 eV  (n_scf = 12, accepted)
ramp step   4: up U = 1.0000 eV  F+E_penalty+E_count = -264842.20308039 eV  (n_scf = 13, accepted)
ramp step   5: up U = 1.5000 eV  F+E_penalty+E_count = -264840.61876788 eV  (n_scf = 13, accepted)
ramp step   6: up U = 2.2500 eV  F+E_penalty+E_count = -264838.32443726 eV  (n_scf = 14, accepted)
ramp step   7: up U = 3.0000 eV  F+E_penalty+E_count = -264836.13635614 eV  (n_scf = 14, accepted)
ramp step   8: up U = 3.7500 eV  F+E_penalty+E_count = -264834.06078261 eV  (n_scf = 14, accepted)
ramp step   9: up U = 3.8200 eV  F+E_penalty+E_count = -264833.87291932 eV  (n_scf = 10, accepted)

The routes to the ground state at that U, polymorph S3. Each is named for its start, which the run is free to leave. The fillings tried have the nominal charge's count of electrons, or one within an electron of it. Where none of them beat the state that the search began with, an element's lowest filling is that state's
route                          E (eV)         gap (eV)  moments (μB)
lowest of all                  -264833.87292  1.032     Cr +3.50,+3.51,+3.50,+3.50,+3.51,+3.50 I |m| 0.02 to 0.19
each element's lowest filling  -264833.87292  1.032     Cr +3.50,+3.51,+3.50,+3.50,+3.51,+3.50 I |m| 0.02 to 0.19
Our code's search              -264833.87292  1.032     Cr +3.50,+3.51,+3.50,+3.50,+3.51,+3.50 I |m| 0.02 to 0.19
U-ramping                      -264833.87292  1.032     Cr +3.50,+3.51,+3.50,+3.50,+3.51,+3.50 I |m| 0.02 to 0.19

The state that goes on, after relaxation of the cell and atoms in r²SCAN+U+D4, polymorph S3
state      atoms  volume (Å³ an atom)  space group  E (eV)         gap (eV)  moments (μB)
filling 1  40     36.227               P-1          -264838.24571  0.835     Cr +3.59,+3.60,+3.58,+3.58,+3.60,+3.59 I |m| 0.02 to 0.21

The primitive cell to which the supercells and wavevectors below refer, and its spins, polymorph S3
a =  10.8844   0.0007  -0.0525  (Å; length 10.885)
b =   2.2243  11.7011   0.0008  (Å; length 11.911)
c =   3.1507   3.4109  11.3661  (Å; length 12.278)
element  fractional position   moment (μB)
Cr       0.2940 0.4349 0.2931  +3.59
Cr       0.3012 0.7744 0.2905  +3.60
Cr       0.5032 0.8316 0.4999  +3.58
Cr       0.4971 0.1690 0.4998  +3.58
Cr       0.6991 0.2262 0.7094  +3.60
Cr       0.7063 0.5657 0.7067  +3.59

Collinear spin orders in r²SCAN+U, polymorph S3: the lowest 14 of 29, each against parallel spins in its own supercell (rows of the matrix on the primitive cell)
supercell    spins         above parallel (meV a primitive cell)  gap (eV)
100/010/002  uuuuuudddddd  -10.633                                0.90
101/010/002  uuuuuudddddd  -10.427                                0.92
200/010/001  uuuuuudddddd  -0.368                                 0.86
110/020/001  uuuuuudddddd  43.513                                 0.98
110/020/001  udduudduuddu  72.316                                 0.95
100/010/001  uuuuud        75.991                                 0.87
110/020/001  uuuduudddudd  78.214                                 0.99
110/020/001  uuudddddduuu  83.952                                 0.95
110/020/001  uududddduduu  87.553                                 1.00
100/010/001  uuuudd        88.204                                 0.97
100/010/001  uuuddu        115.507                                0.96
100/010/001  udduud        116.495                                1.03
100/010/001  uuuduu        116.705                                0.89
100/010/001  uuuddd        119.000                                1.04

The order that is called the lowest from here on, polymorph S3
uuuuuudddddd in 100/010/002

Heisenberg fit, E = −Σ J s·s′ over pairs of unit spins within 8.0 Å, polymorph S3: 29 orders, rms energy 134.854 meV, rms miss of an order that is left out 7.481 meV
pair   distance (Å)  pairs a cell  J (meV)         error (meV)
Cr–Cr  4.01–4.01     1             16.514          1.020
Cr–Cr  4.05–4.06     6             16.600          0.292
Cr–Cr  6.89–6.89     2             1.445           0.557
Cr–Cr  6.95–6.95     4             1.806           0.395
Cr–Cr  6.97–6.97     2             1.565           0.576
Cr–Cr  7.13–7.13     2             0.927           0.482
Cr–Cr  7.32–7.32     1             -0.165          0.672
Cr–Cr  7.36–7.36     1             -0.713          0.674
Cr–Cr  7.44–7.44     2             0.133           0.417
Cr–Cr  7.86–7.86     2             -0.109          0.390
Cr–Cr  7.91–7.91     1             not determined

Our DFT code, HSE06, polymorph S3, the lowest order, run in supercell 100/010/002
Crystal: 80 atoms, lattice volume = 2898.145 Å³
Magnetization: 0.0000 μB (634.0000 up, 634.0000 down)
Absolute magnetization: 49.4850 μB (∫|ρ↑−ρ↓|, with the PAW one-centre terms)
E sigma→0 (E₀):  -529002.914950 eV

Our DFT code, HSE06, polymorph S3, a rival (uuuuuu in 100/010/001), run in supercell 100/010/002
Crystal: 80 atoms, lattice volume = 2898.145 Å³
Magnetization: 36.0000 μB (652.0000 up, 616.0000 down)
Absolute magnetization: 49.4861 μB (∫|ρ↑−ρ↓|, with the PAW one-centre terms)
E sigma→0 (E₀):  -529002.906190 eV


Classical Monte Carlo on the fitted couplings, without anisotropy, polymorph S3. Those that aren't determined keep the damped fit's own values. The order parameter m is the root of the spins' share in their strongest wavevector, and the other columns are the largest cell's. χ is from the net moment's mean square with nothing subtracted, so in a cell with a net moment it grows with the cell
T (K)  m, 384 spins  m, 1296 spins  m, 3840 spins  C (k_B a spin)  χ (μB/T a spin)  net moment / saturation  wavevector
4.69   0.874         0.900          0.900          1.09            0.939            0.018                    0.5 0 0.5
5.8    0.855         0.866          0.863          0.86            1.3              0.024                    0.5 0 0.5
7.7    0.683         0.804          0.793          1.10            1.6              0.031                    0.5 0 0.5
10     0.675         0.753          0.694          1.07            1.88             0.038                    0.5 0 0.5
12.6   0.661         0.683          0.684          0.90            1.23             0.034                    0.5 0 0.5
16.8   0.532         0.456          0.398          0.99            1.59             0.045                    0.5 0 0.5
20.7   0.485         0.418          0.295          0.98            1.49             0.050                    0.5 0 0.375
27.5   0.448         0.336          0.250          0.91            1.77             0.062                    0.5 0 0.375

Peaks in that Monte Carlo, polymorph S3
spins  peak of m's variance (K)  maximum of smoothed C (K)  its height (k_B a spin)
384    12.56                     77                         1.17
1296   13.66                     31.7                       1.25
3840   14.58                     7.7                        1.13
peak of m's variance for 8 sets of couplings drawn from the fit's errors, each cooled through half as many temperatures, 384 spins (K): 50.92, 24.7, 13.42, 32.61, 12.03, 9.03, 14.32, 13.74
their standard deviation (K): 14.25
m at the lowest temperature (2 K), from the smallest cell to the largest: 0.944, 0.944, 0.940
the largest cell's strongest wavevector at the 21 temperatures below the peak: 0.5 0 0.5 at 21
its highest m there: 0.940

The lowest order after its own relaxation in r²SCAN+U+D4, polymorph S3. A supercell has its own k-mesh, so this energy doesn't compare with the primitive cell's
state         atoms  volume (Å³ an atom)  space group  E (eV)        gap (eV)  moments (μB)
lowest order  80     36.227               P-1          -529676.5133  0.896     Cr |m| 3.58 to 3.60 I |m| 0.01 to 0.21



Our DFT code, the lowest of the runs with spin–orbit coupling, polymorph S3. Fully relativistic potentials give this energy a zero of its own.
  R²SCAN+U gives a shell that isn't half full too little orbital moment, in an f shell by several times, so its orbital and total
  moments here are unreliable
Magnetization: |M| = 0.0000 μB,  M = (+0.0000, -0.0000, -0.0000) μB
E sigma→0 (E₀):  -528881.325925 eV
--- Hubbard shell moments (per corrected site; Tr N in electrons; μ in μ_B) ---
  shell 0 (Cr): Tr N=4.6385  μ_S=(+3.4630, +0.9442, -1.3726)  μ_L=(+0.0342, +0.0052, -0.0137)  μ=(+3.4972, +0.9494, -1.3863)
  shell 1 (Cr): Tr N=4.6377  μ_S=(+3.4740, +0.9495, -1.3757)  μ_L=(+0.0398, +0.0139, -0.0152)  μ=(+3.5139, +0.9634, -1.3909)
  shell 2 (Cr): Tr N=4.6475  μ_S=(+3.4580, +0.9441, -1.3713)  μ_L=(+0.0355, +0.0084, -0.0157)  μ=(+3.4935, +0.9525, -1.3871)
  shell 3 (Cr): Tr N=4.6475  μ_S=(+3.4581, +0.9441, -1.3714)  μ_L=(+0.0355, +0.0084, -0.0157)  μ=(+3.4936, +0.9525, -1.3871)
  shell 4 (Cr): Tr N=4.6377  μ_S=(+3.4741, +0.9496, -1.3758)  μ_L=(+0.0398, +0.0139, -0.0152)  μ=(+3.5140, +0.9634, -1.3909)
  (the other shells' lines are left out)



Our DFT code, high-frequency dielectric response in HSE06, polymorph S3
The run gave no tensor, so it sets no share of exact exchange, and the final method is HSE06+D4.

On the structure relaxed in HSE06+D4, polymorph S3 (80 atoms, P-1, 33.84 Å³ an atom). The gaps are between the points of a coarse k-mesh, and so are upper limits
method and order          E (eV)         gap (eV)  net moment (μB)  moments (μB)
HSE06+D4, lowest order    -529024.21817  2.101     0.0              Cr |m| 3.13 to 3.15
HSE06+D4, parallel spins  -529024.21024  2.044     36.0             Cr |m| 3.13 to 3.14

The lowest order's own cell after that relaxation, and its moments over 0.3 μB, polymorph S3
a =  10.5394   0.0405   0.0524  (Å; length 10.540)
b =   2.1965  11.5734  -0.0010  (Å; length 11.780)
c =   4.1467  -4.8525  22.2366  (Å; length 23.135)
element  fractional position   moment (μB)
Cr       0.2952 0.5837 0.1486  +3.13
Cr       0.3071 0.9169 0.1468  +3.15
Cr       0.5051 0.0824 0.2498  +3.13
Cr       0.4952 0.4181 0.2501  +3.13
Cr       0.6932 0.5835 0.3531  +3.15
Cr       0.7051 0.9168 0.3513  +3.13
Cr       0.2952 0.0837 0.6486  -3.13
Cr       0.3071 0.4169 0.6468  -3.15
Cr       0.5051 0.5824 0.7499  -3.13
Cr       0.4952 0.9181 0.7501  -3.13
Cr       0.6932 0.0835 0.8531  -3.15
Cr       0.7051 0.4168 0.8513  -3.13

Starting structure, polymorph S4, as r²SCAN+rVV10 relaxed it
atoms  volume (Å³ an atom)
40     34.760

Our DFT code, linear response in r²SCAN+U, polymorph S4, in a first state, with U in = Cr 4.0 eV, cell repeated 1×1×1
Crystal: 40 atoms, lattice volume = 1390.398 Å³
Cr (atom 6 and its equivalents): n₀ = 4.6653, χ₀ = -0.3404 eV⁻¹, χ = -0.1482 eV⁻¹, U = 3.809 eV
Cr (atom 7 and its equivalents): n₀ = 4.6711, χ₀ = -0.3405 eV⁻¹, χ = -0.1480 eV⁻¹, U = 3.819 eV
Cr (atom 8 and its equivalents): n₀ = 4.6639, χ₀ = -0.3404 eV⁻¹, χ = -0.1480 eV⁻¹, U = 3.821 eV
Cr (atom 9 and its equivalents): n₀ = 4.6636, χ₀ = -0.3412 eV⁻¹, χ = -0.1484 eV⁻¹, U = 3.809 eV
Cr (atom 10 and its equivalents): n₀ = 4.6753, χ₀ = -0.3392 eV⁻¹, χ = -0.1479 eV⁻¹, U = 3.815 eV
Cr (atom 11 and its equivalents): n₀ = 4.6759, χ₀ = -0.3388 eV⁻¹, χ = -0.1478 eV⁻¹, U = 3.814 eV

Our DFT code, linear response in r²SCAN+U, polymorph S4, in the lowest state of the search below, with U in = Cr 3.81 eV, cell repeated 1×1×1
Crystal: 40 atoms, lattice volume = 1390.398 Å³
Cr (atom 6 and its equivalents): n₀ = 4.6653, χ₀ = -0.3469 eV⁻¹, χ = -0.1498 eV⁻¹, U = 3.793 eV
Cr (atom 7 and its equivalents): n₀ = 4.6711, χ₀ = -0.3470 eV⁻¹, χ = -0.1496 eV⁻¹, U = 3.803 eV
Cr (atom 8 and its equivalents): n₀ = 4.6638, χ₀ = -0.3470 eV⁻¹, χ = -0.1495 eV⁻¹, U = 3.806 eV
Cr (atom 9 and its equivalents): n₀ = 4.6634, χ₀ = -0.3477 eV⁻¹, χ = -0.1499 eV⁻¹, U = 3.793 eV
Cr (atom 10 and its equivalents): n₀ = 4.6755, χ₀ = -0.3456 eV⁻¹, χ = -0.1494 eV⁻¹, U = 3.799 eV
Cr (atom 11 and its equivalents): n₀ = 4.6761, χ₀ = -0.3452 eV⁻¹, χ = -0.1494 eV⁻¹, U = 3.798 eV

U by element, polymorph S4. The U used comes from the state before the last search, as the mean over that element's sites, and the last column is how far it moves when recalculated in that search's lowest state
element  U used (eV)  from             change (eV)
Cr       3.81         linear response  -0.01

Occupation-matrix control in r²SCAN+U, polymorph S4, Cr with 3 electrons: 12 of 12 starts converged, and the lowest 11 end within 1 meV an ion of each other
above lowest (eV an ion)  gap (eV)  moments (μB)
0.0000                    0.94      Cr |m| 3.48 to 3.52 I |m| 0.01 to 0.20

Our DFT code, U-ramping in r²SCAN+U, polymorph S4 (some columns)
ramp step   1: up U = 0.0000 eV  F+E_penalty+E_count = -264845.40095158 eV  (n_scf = 31, accepted)
ramp step   2: up U = 0.2500 eV  F+E_penalty+E_count = -264844.56380197 eV  (n_scf = 12, accepted)
ramp step   3: up U = 0.5000 eV  F+E_penalty+E_count = -264843.73598157 eV  (n_scf = 12, accepted)
ramp step   4: up U = 1.0000 eV  F+E_penalty+E_count = -264842.10935373 eV  (n_scf = 13, accepted)
ramp step   5: up U = 1.5000 eV  F+E_penalty+E_count = -264840.52341092 eV  (n_scf = 13, accepted)
ramp step   6: up U = 2.2500 eV  F+E_penalty+E_count = -264838.22661418 eV  (n_scf = 14, accepted)
ramp step   7: up U = 3.0000 eV  F+E_penalty+E_count = -264836.03604140 eV  (n_scf = 14, accepted)
ramp step   8: up U = 3.7500 eV  F+E_penalty+E_count = -264833.95799138 eV  (n_scf = 14, accepted)
ramp step   9: up U = 3.8100 eV  F+E_penalty+E_count = -264833.79670879 eV  (n_scf = 10, accepted)

The routes to the ground state at that U, polymorph S4. Each is named for its start, which the run is free to leave. The fillings tried have the nominal charge's count of electrons, or one within an electron of it. Where none of them beat the state that the search began with, an element's lowest filling is that state's
route                          E (eV)         gap (eV)  moments (μB)
lowest of all                  -264833.79671  0.942     Cr +3.50,+3.50,+3.52,+3.50,+3.49,+3.48 I |m| 0.01 to 0.20
each element's lowest filling  -264833.7967   0.942     Cr +3.50,+3.50,+3.52,+3.50,+3.49,+3.48 I |m| 0.01 to 0.20
Our code's search              -264833.79671  0.942     Cr +3.50,+3.50,+3.52,+3.50,+3.49,+3.48 I |m| 0.01 to 0.20
U-ramping                      -264833.79671  0.942     Cr +3.50,+3.50,+3.52,+3.50,+3.49,+3.48 I |m| 0.01 to 0.20

Unlike fillings after relaxation of the cell and atoms in r²SCAN+U+D4, polymorph S4. The spin orders are calculated on filling 1
state      atoms  volume (Å³ an atom)  space group  E (eV)         gap (eV)  moments (μB)
filling 1  40     35.954               P1           -264838.20393  0.744     Cr +3.59,+3.59,+3.61,+3.59,+3.57,+3.57 I |m| 0.02 to 0.22
filling 2  40     35.695               P1           -264832.56659  0.781     Cr +3.58,+1.42,+3.60,+1.44,+1.40,+1.41 I |m| 0.01 to 0.20

The same in HSE06+D4, polymorph S4
state      E (eV)         gap (eV)  moments (μB)
filling 1  -264511.46911  1.715     Cr +3.25,+3.25,+3.27,+3.25,+3.24,+3.23 I |m| 0.01 to 0.13
filling 2  -264506.7923   1.829     Cr +3.24,+1.12,+3.25,+1.13,+1.11,+1.11

The primitive cell to which the supercells and wavevectors below refer, and its spins, polymorph S4
a =   9.3168  -0.0141  -0.0305  (Å; length 9.317)
b =   2.4934  11.5978  -0.0134  (Å; length 11.863)
c =   3.0086   3.5697  13.2937  (Å; length 14.090)
element  fractional position   moment (μB)
Cr       0.3054 0.9202 0.2853  +3.59
Cr       0.3050 0.2547 0.2932  +3.59
Cr       0.7300 0.7081 0.6875  +3.61
Cr       0.7277 0.0506 0.6957  +3.59
Cr       0.5156 0.3145 0.4925  +3.58
Cr       0.5178 0.6535 0.4849  +3.57

Collinear spin orders in r²SCAN+U, polymorph S4: the lowest 14 of 34, each against parallel spins in its own supercell (rows of the matrix on the primitive cell)
supercell    spins         above parallel (meV a primitive cell)  gap (eV)
101/010/002  uuuuuudddddd  -11.009                                0.92
100/010/002  uuuuuudddddd  -3.610                                 0.75
200/010/001  uuuduudddudd  60.258                                 0.95
100/010/001  uduuuu        72.911                                 0.77
100/010/001  uuuduu        75.350                                 0.78
101/011/002  udduddduuduu  82.839                                 0.96
100/010/001  uudduu        88.812                                 0.81
200/010/001  uudddudduuud  98.420                                 0.99
101/011/002  uuudduddduud  103.816                                1.01
100/010/001  uuddud        115.259                                0.93
100/010/001  ududdu        119.964                                0.90
100/010/001  uuduud        122.715                                0.87
100/010/001  uddddu        123.166                                0.86
100/010/001  uudddu        124.286                                0.88

The order that is called the lowest from here on, polymorph S4
uuuuuudddddd in 101/010/002

Heisenberg fit, E = −Σ J s·s′ over pairs of unit spins within 9.0 Å, polymorph S4: 34 orders, rms energy 147.379 meV, rms miss of an order that is left out 5.788 meV
pair   distance (Å)  pairs a cell  J (meV)         error (meV)
Cr–Cr  4.00–4.04     3             15.623          0.487
Cr–Cr  4.05–4.09     4             16.988          0.426
Cr–Cr  6.86–6.87     3             2.174           0.433
Cr–Cr  6.93–6.96     4             1.994           0.447
Cr–Cr  7.02–7.02     1             0.325           0.883
Cr–Cr  7.14–7.18     3             0.915           0.460
Cr–Cr  7.19–7.19     1             0.237           0.756
Cr–Cr  7.26–7.27     2             0.652           0.509
Cr–Cr  7.31–7.31     1             not determined
Cr–Cr  7.77–7.77     1             not determined
Cr–Cr  7.86–7.87     2             not determined
Cr–Cr  8.13–8.13     1             not determined
Cr–Cr  8.21–8.26     5             -0.725          0.251
Cr–Cr  8.28–8.31     2             not determined
Cr–Cr  8.35–8.35     1             not determined

Our DFT code, HSE06, polymorph S4, the lowest order, run in supercell 101/010/002
Crystal: 80 atoms, lattice volume = 2876.301 Å³
Magnetization: 0.0000 μB (634.0000 up, 634.0000 down)
Absolute magnetization: 49.4551 μB (∫|ρ↑−ρ↓|, with the PAW one-centre terms)
E sigma→0 (E₀):  -529002.668228 eV

Our DFT code, HSE06, polymorph S4, a rival (uuuuuu in 100/010/001), run in supercell 101/010/002
Crystal: 80 atoms, lattice volume = 2876.301 Å³
Magnetization: 36.0000 μB (652.0000 up, 616.0000 down)
Absolute magnetization: 49.4630 μB (∫|ρ↑−ρ↓|, with the PAW one-centre terms)
E sigma→0 (E₀):  -529002.659056 eV




The lowest order after its own relaxation in r²SCAN+U+D4, polymorph S4. A supercell has its own k-mesh, so this energy doesn't compare with the primitive cell's
state         atoms  volume (Å³ an atom)  space group  E (eV)         gap (eV)  moments (μB)
lowest order  80     35.847               P1           -529676.46323  0.919     Cr |m| 3.58 to 3.61 I |m| 0.01 to 0.22

